# A search for the whole electrode reaction for S248: BaZn3Au5

Its self-consistent runs, the preliminary ones and those for corrections included. Energies and band edges depend on the cutoff and k-points, and different programs and functionals share no zero
| Program | Functional | Cutoff (eV) | Cell | Å³/atom | k-points | Energy (eV) | Pressure (GPa) | Largest force (eV/Å) |
| --- | --- | --- | --- | --- | --- | --- | --- | --- |
| VASP | r2scan+rvv10 (spin) | 500 | Ba1Au5 | 22.369 | 12 | −277.19174 |  | 0.0000 |
| VASP | r2scan+rvv10 | 600 | Ba1Au5 | 21.935 | 12 | −277.13868 | −0.025 | 0.0000 |
| VASP | r2scan+rvv10 (spin) | 500 | Ba1Au5 | 21.935 | 28 | −277.26951 |  | 0.0000 |
| VASP | r2scan+rvv10 | 500 | Ba1Au5 | 21.935 | 28 | −277.26951 |  | 0.0000 |
| VASP | r2scan+rvv10 | 600 | Ba1Au5 | 21.935 | 40 | −277.28223 | −0.269 | 0.0000 |
| VASP | r2scan+rvv10 (spin) | 500 | Zn1Au1 | 15.577 | 14 | −58.32017 |  | 0.0000 |
| VASP | r2scan+rvv10 | 600 | Zn1Au1 | 15.433 | 35 | −58.35325 | 0.055 | 0.0000 |
| VASP | r2scan+rvv10 (spin) | 500 | Zn1Au1 | 15.433 | 60 | −58.35395 |  | 0.0000 |
| VASP | r2scan+rvv10 | 500 | Zn1Au1 | 15.433 | 60 | −58.35395 |  | 0.0000 |
| VASP | r2scan+rvv10 | 600 | Zn1Au1 | 15.433 | 140 | −58.36257 | −0.174 | 0.0000 |
| VASP | r2scan+rvv10 (spin) | 500 | Ba4Zn6Au12 | 21.672 | 4 | −765.67166 |  | 0.1081 |
| VASP | r2scan+rvv10 | 600 | Ba4Zn6Au12 | 21.221 | 4 | −765.83965 | 0.012 | 0.0031 |
| VASP | r2scan+rvv10 (spin) | 500 | Ba4Zn6Au12 | 21.221 | 13 | −765.90742 |  | 0.0689 |
| VASP | r2scan+rvv10 | 500 | Ba4Zn6Au12 | 21.221 | 13 | −765.90742 |  | 0.0697 |
| VASP | r2scan+rvv10 | 600 | Ba4Zn6Au12 | 21.221 | 19 | −765.96996 | 0.202 | 0.0918 |
| VASP | r2scan+rvv10 (spin) | 500 | Zn4Au4 | 15.946 | 8 | −233.58791 |  | 0.0429 |
| VASP | r2scan+rvv10 | 600 | Zn4Au4 | 15.707 | 8 | −233.61884 | −0.235 | 0.0002 |
| VASP | r2scan+rvv10 (spin) | 500 | Zn4Au4 | 15.707 | 22 | −233.46932 |  | 0.0358 |
| VASP | r2scan+rvv10 | 500 | Zn4Au4 | 15.707 | 22 | −233.46933 |  | 0.0354 |
| VASP | r2scan+rvv10 | 600 | Zn4Au4 | 15.707 | 35 | −233.53748 | −0.371 | 0.0177 |
| VASP | r2scan+rvv10 (spin) | 500 | Ba2Zn8Au18 | 19.037 | 4 | −1022.26378 |  | 0.1677 |
| VASP | r2scan+rvv10 | 600 | Ba2Zn8Au18 | 18.735 | 5 | −1021.27742 | 0.036 | 0.0053 |
| VASP | r2scan+rvv10 (spin) | 500 | Ba2Zn8Au18 | 18.735 | 12 | −1021.47878 |  | 0.0631 |
| VASP | r2scan+rvv10 | 500 | Ba2Zn8Au18 | 18.735 | 12 | −1021.47877 |  | 0.0563 |
| VASP | r2scan+rvv10 | 600 | Ba2Zn8Au18 | 18.735 | 18 | −1021.45852 | −0.054 | 0.0304 |
| VASP | r2scan+rvv10 (spin) | 500 | Au6Ba2Zn4 | 21.737 | 8 | −391.97464 |  | 0.0688 |
| VASP | r2scan+rvv10 | 600 | Au6Ba2Zn4 | 21.248 | 12 | −391.90187 | 0.041 | 0.0066 |
| VASP | r2scan+rvv10 (spin) | 500 | Au6Ba2Zn4 | 21.248 | 24 | −391.88364 |  | 0.0556 |
| VASP | r2scan+rvv10 | 500 | Au6Ba2Zn4 | 21.248 | 24 | −391.88364 |  | 0.0561 |
| VASP | r2scan+rvv10 | 600 | Au6Ba2Zn4 | 21.248 | 42 | −391.92388 | 0.097 | 0.0581 |
| VASP | r2scan+rvv10 (spin) | 500 | Li3Au1 | 15.498 | 8 | −63.04954 |  | 0.0000 |
| VASP | r2scan+rvv10 | 600 | Li3Au1 | 15.122 | 10 | −63.08870 | 0.014 | 0.0000 |
| VASP | r2scan+rvv10 | 600 | Li3Au1 | 15.122 | 72 | −63.06380 | −0.080 | 0.0000 |
| VASP | r2scan+rvv10 (spin) | 500 | Li2Zn2 | 14.240 | 10 | −25.86136 |  | 0.0000 |
| VASP | r2scan+rvv10 | 600 | Li2Zn2 | 14.127 | 10 | −25.86707 | 0.001 | 0.0000 |
| VASP | r2scan+rvv10 (spin) | 500 | Li2Zn2 | 14.127 | 22 | −25.86771 |  | 0.0000 |
| VASP | r2scan+rvv10 | 500 | Li2Zn2 | 14.127 | 22 | −25.86771 |  | 0.0000 |
| VASP | r2scan+rvv10 | 600 | Li2Zn2 | 14.127 | 73 | −25.89588 | −0.265 | 0.0000 |
| VASP | r2scan+rvv10 (spin) | 500 | Au4Li4Ba4 | 28.018 | 8 | −329.64727 |  | 0.1259 |
| VASP | r2scan+rvv10 | 600 | Au4Li4Ba4 | 27.908 | 12 | −329.81419 | 0.023 | 0.0133 |
| VASP | r2scan+rvv10 (spin) | 500 | Au4Li4Ba4 | 27.908 | 22 | −329.74565 |  | 0.0300 |
| VASP | r2scan+rvv10 | 500 | Au4Li4Ba4 | 27.908 | 22 | −329.74565 |  | 0.0416 |
| VASP | r2scan+rvv10 | 600 | Au4Li4Ba4 | 27.908 | 36 | −329.78635 | 0.029 | 0.0334 |
| VASP | r2scan+rvv10 (spin) | 500 | Li30Au8 | 16.214 | 3 | −528.86465 |  | 0.0640 |
| VASP | r2scan+rvv10 | 600 | Li30Au8 | 16.251 | 4 | −529.34569 | −0.006 | 0.0126 |
| VASP | r2scan+rvv10 | 600 | Li30Au8 | 16.251 | 10 | −529.28456 | −0.121 | 0.0287 |
| VASP | r2scan+rvv10 (spin) | 500 | Ba6Li2Au6 | 30.846 | 6 | −477.82379 |  | 0.1153 |
| VASP | r2scan+rvv10 | 600 | Ba6Li2Au6 | 30.531 | 9 | −477.94746 | −0.050 | 0.0140 |
| VASP | r2scan+rvv10 (spin) | 500 | Ba6Li2Au6 | 30.531 | 22 | −477.95051 |  | 0.0569 |
| VASP | r2scan+rvv10 | 500 | Ba6Li2Au6 | 30.531 | 22 | −477.95051 |  | 0.0565 |
| VASP | r2scan+rvv10 | 600 | Ba6Li2Au6 | 30.531 | 39 | −478.00106 | 0.001 | 0.0540 |
| VASP | r2scan+rvv10 (spin) | 500 | Li4Zn2Au1 | 14.618 | 8 | −84.53485 |  | 0.0392 |
| VASP | r2scan+rvv10 (spin) | 600 | Li4Zn2Au1 | 14.411 | 16 | −84.78572 | 0.051 | 0.0096 |
| VASP | r2scan+rvv10 (spin) | 600 | Li4Zn2Au1 | 14.412 | 16 | −84.78572 | 0.052 | 0.0095 |
| VASP | r2scan+rvv10 (spin) | 500 | Li4Zn2Au1 | 14.411 | 35 | −84.78173 |  | 0.0514 |
| VASP | r2scan+rvv10 | 500 | Li4Zn2Au1 | 14.411 | 35 | −84.78173 |  | 0.0523 |
| VASP | r2scan+rvv10 | 600 | Li4Zn2Au1 | 14.411 | 58 | −84.79155 | −0.033 | 0.0568 |
| VASP | r2scan+rvv10 (spin) | 500 | Li8Au3 | 15.236 | 14 | −184.82296 |  | 0.0405 |
| VASP | r2scan+rvv10 | 600 | Li8Au3 | 15.047 | 18 | −184.98823 | 0.012 | 0.0182 |
| VASP | r2scan+rvv10 | 600 | Li8Au3 | 15.047 | 82 | −184.93576 | 0.012 | 0.0485 |
| VASP | r2scan+rvv10 (spin) | 500 | Ba2Li8Au4 | 21.533 | 8 | −290.93450 |  | 0.0280 |
| VASP | r2scan+rvv10 (spin) | 600 | Ba2Li8Au4 | 21.428 | 8 | −290.98762 | 0.021 | 0.0081 |
| VASP | r2scan+rvv10 | 500 | Ba2Li8Au4 | 21.428 | 18 | −290.84012 |  | 0.0500 |
| VASP | r2scan+rvv10 (spin) | 500 | Ba2Li8Au4 | 21.428 | 18 | −290.84013 |  | 0.0495 |
| VASP | r2scan+rvv10 (spin) | 500 | Ba2Li8Au4 | 21.428 | 18 | −290.84023 |  | 0.0522 |
| VASP | r2scan+rvv10 (spin) | 600 | Ba2Li8Au4 | 21.428 | 27 | −290.91467 | −0.029 | 0.0268 |
| VASP | r2scan+rvv10 (spin) | 600 | Ba2Li8Au4 | 21.428 | 27 | −290.91467 | −0.027 | 0.0275 |
| VASP | r2scan+rvv10 (spin) | 500 | Au2Ba1Li2 | 23.177 | 9 | −137.22045 |  | 0.0345 |
| VASP | r2scan+rvv10 | 600 | Au2Ba1Li2 | 22.949 | 12 | −137.20677 | 0.028 | 0.0077 |
| VASP | r2scan+rvv10 (spin) | 500 | Au2Ba1Li2 | 22.949 | 30 | −137.16754 |  | 0.0266 |
| VASP | r2scan+rvv10 | 500 | Au2Ba1Li2 | 22.949 | 30 | −137.16754 |  | 0.0227 |
| VASP | r2scan+rvv10 | 600 | Au2Ba1Li2 | 22.949 | 48 | −137.18135 | 0.058 | 0.0380 |
| VASP | r2scan+rvv10 (spin) | 500 | Zn1Au1Li2 | 14.715 | 10 | −67.66255 |  | 0.0000 |
| VASP | r2scan+rvv10 | 600 | Zn1Au1Li2 | 14.367 | 10 | −67.68089 | 0.030 | 0.0000 |
| VASP | r2scan+rvv10 (spin) | 500 | Zn1Au1Li2 | 14.367 | 22 | −67.70902 |  | 0.0000 |
| VASP | r2scan+rvv10 | 500 | Zn1Au1Li2 | 14.367 | 22 | −67.70902 |  | 0.0000 |
| VASP | r2scan+rvv10 | 600 | Zn1Au1Li2 | 14.367 | 72 | −67.72073 | 0.326 | 0.0000 |
